# Phonons of PtPbF6 in DFT: Na4MnSiPt2Pb4CSeF36

Calculated with VASP (r²SCAN+rVV10) and phonopy.

## The displacements

| Run | Atom | Displacement (Å) | Energy above the undisplaced cell (meV) | Restoring force over displacement (eV/Å²) | Electronic steps |
| --- | --- | --- | --- | --- | --- |
| 1 | F 1 | 0.0070 0.0040 0.0183 | 3.17 | 13.943 | 9 |
| 2 | F 1 | −0.0064 0.0185 −0.0042 | 2.41 | 9.426 | 9 |
| 3 | F 1 | −0.0192 0.0037 0.0042 | 2.88 | 11.541 | 9 |
| 4 | F 23 | 0.0070 0.0040 0.0183 | 2.52 | 10.385 | 9 |
| 5 | F 23 | −0.0064 0.0185 −0.0042 | 2.53 | 11.103 | 9 |
| 6 | F 23 | −0.0192 0.0037 0.0042 | 1.93 | 8.001 | 9 |
| 7 | F 45 | 0.0070 0.0040 0.0183 | 1.47 | 4.831 | 9 |
| 8 | F 45 | −0.0064 0.0185 −0.0042 | 2.03 | 8.041 | 9 |
| 9 | F 45 | −0.0192 0.0037 0.0042 | 2.23 | 9.162 | 9 |
| 10 | Pt 67 | 0.0070 0.0040 0.0183 | 12.38 | 59.748 | 9 |
| 11 | Pt 67 | −0.0064 0.0185 −0.0042 | 10.41 | 49.887 | 9 |
| 12 | Pt 67 | −0.0192 0.0037 0.0042 | 10.43 | 49.958 | 9 |
| 13 | Pb 78 | 0.0070 0.0040 0.0183 | 1.34 | 4.579 | 9 |
| 14 | Pb 78 | −0.0064 0.0185 −0.0042 | 0.99 | 2.870 | 9 |
| 15 | Pb 78 | −0.0192 0.0037 0.0042 | 1.01 | 2.881 | 9 |
| 16 | F 1 | −0.0070 −0.0040 −0.0183 | 3.52 | 15.011 | 9 |
| 17 | F 1 | 0.0064 −0.0185 0.0042 | 2.23 | 9.213 | 9 |
| 18 | F 1 | 0.0192 −0.0037 −0.0042 | 2.57 | 11.093 | 9 |
| 19 | F 23 | −0.0070 −0.0040 −0.0183 | 2.63 | 10.832 | 9 |
| 20 | F 23 | 0.0064 −0.0185 0.0042 | 2.93 | 11.554 | 9 |
| 21 | F 23 | 0.0192 −0.0037 −0.0042 | 2.22 | 8.111 | 9 |
| 22 | F 45 | −0.0070 −0.0040 −0.0183 | 1.34 | 4.665 | 9 |
| 23 | F 45 | 0.0064 −0.0185 0.0042 | 2.08 | 7.957 | 9 |
| 24 | F 45 | 0.0192 −0.0037 −0.0042 | 2.40 | 9.437 | 9 |
| 25 | Pt 67 | −0.0070 −0.0040 −0.0183 | 12.38 | 59.749 | 9 |
| 26 | Pt 67 | 0.0064 −0.0185 0.0042 | 10.41 | 49.886 | 9 |
| 27 | Pt 67 | 0.0192 −0.0037 −0.0042 | 10.43 | 49.959 | 9 |
| 28 | Pb 78 | −0.0070 −0.0040 −0.0183 | 1.35 | 4.581 | 9 |
| 29 | Pb 78 | 0.0064 −0.0185 0.0042 | 1.02 | 2.897 | 9 |
| 30 | Pb 78 | 0.0192 −0.0037 −0.0042 | 1.02 | 2.887 | 9 |

## The run that the report quotes

```
DAV:   3    -0.153643071129E+04    0.16100E-02   -0.12682E-01  1456   0.125E+00    0.160E+00
DAV:   4    -0.153643038260E+04    0.32869E-03   -0.13696E-02  1632   0.378E-01    0.108E+00
DAV:   5    -0.153643167951E+04   -0.12969E-02   -0.55012E-03  1424   0.310E-01    0.367E-01
DAV:   6    -0.153643174687E+04   -0.67354E-04   -0.70625E-04  1816   0.103E-01    0.260E-01
DAV:   7    -0.153643175200E+04   -0.51332E-05   -0.38372E-05  1320   0.267E-02    0.834E-02
DAV:   8    -0.153643174922E+04    0.27838E-05   -0.76107E-05  1552   0.291E-02    0.470E-02
DAV:   9    -0.153643174935E+04   -0.13628E-06   -0.33490E-06   624   0.104E-02
   1 F= -.15364317E+04 E0= -.15364317E+04  d E =-.220456E-21
```

```
  FREE ENERGIE OF THE ION-ELECTRON SYSTEM (eV)
  ---------------------------------------------------
  free  energy   TOTEN  =     -1536.43174935 eV

  energy  without entropy=    -1536.43174935  energy(sigma->0) =    -1536.43174935
 POSITION                                       TOTAL-FORCE (eV/Angst)
 -----------------------------------------------------------------------------------
     -2.10032      1.68935      3.57245         0.002470      0.000714      0.005153
      1.45610      3.74264      5.90977         0.014753     -0.004656      0.007984
     -9.21315      5.79594      1.23514         0.007566     -0.003823      0.000500
     -5.65673      3.74264      5.90977         0.009502      0.000441      0.011988
     -2.10032      5.79594      8.24708         0.010906     -0.002406      0.002909
     -2.10032      5.79594      1.23514         0.005863     -0.001308      0.003773
     -5.65673      7.84924      3.57245         0.008120     -0.000352      0.004343
     -9.21315      9.90254      5.90977         0.010546     -0.001613      0.006078
     -2.10032      9.90254      5.90977         0.017843      0.003862      0.004256
    -12.76956     11.95583      1.23514        -0.176306      0.019227     -0.203646
     -5.65673     11.95583      8.24708         0.007119     -0.001212     -0.000586
    -12.12535     10.63044      3.43949        -0.003002     -0.001548      0.002910
     -8.56893     12.68374      5.77680        -0.012832      0.003610     -0.002648
     -5.01252      2.41725      1.10218        -0.010758      0.002687     -0.007731
     -5.01252     10.63044      3.43949        -0.008225     -0.000010      0.005043
      2.10032      2.41725      8.11412        -0.215938      0.027293     -0.226951
     -8.56893      4.47055      3.43949        -0.000575      0.003713     -0.001040
     -1.45610      4.47055      3.43949        -0.005944      0.001355      0.001073
     -5.01252      6.52385      5.77680        -0.006980      0.000083     -0.001443
     -8.56893      8.57714      8.11412        -0.008962      0.002248     -0.003737
     -8.56893      8.57714      1.10218        -0.006147     -0.001075     -0.002205
     -1.45610      8.57714      8.11412        -0.008141     -0.001688     -0.005571
     -3.96927      7.60289      1.23514        -0.005063      0.004645      0.001656
    -11.08211     11.70949      5.90977        -0.005519      0.013664      0.006910
     -3.96927      3.49630     10.58439        -0.009397      0.007299     -0.001323
     -7.52569      9.65619      3.57245        -0.004191      0.008423      0.002534
     -3.96927     11.70949      5.90977        -0.002220      0.012873      0.003310
     -0.41286      1.44300      1.23514         0.011820     -0.131087     -0.178944
     -3.96924      3.49629      3.57244        -0.005346      0.007574      0.002701
     -7.52569      5.54959      5.90977        -0.004536      0.008784      0.009780
     -0.41286      5.54959      5.90977        -0.006378      0.011025      0.005866
    -11.08211      7.60289      1.23514        -0.006001      0.004124     -0.000413
     -3.96927      7.60289      8.24708        -0.007031      0.006816      0.001309
      0.41286      2.66360      3.43949         0.005670     -0.001912      0.002951
     -6.69997      6.77020      8.11412         0.005281     -0.013270     -0.003147
     -6.69997      6.77019      1.10218         0.006562     -0.009126     -0.002174
     -3.14356      4.71690      5.77680         0.004617     -0.007813     -0.000842
      0.41286      6.77020      8.11412         0.005809     -0.010930     -0.006829
    -10.25639      8.82349      3.43949         0.005806     -0.003544      0.001496
     -3.14356      8.82349      3.43949         0.005745     -0.009344      0.004946
     -6.70001     10.87680      5.77681         0.005576     -0.007250     -0.001569
    -10.25639     12.93009      8.11412         0.029257     -0.165219     -0.193243
     -6.69997      2.66360      3.43949         0.009831     -0.003338     -0.002329
     -6.69997     10.87679     -1.23514         0.004290     -0.007715     -0.007056
     -8.15607      3.02755      5.90977         0.001412      0.004203      0.005139
     -4.59966      5.08085      8.24708        -0.007675     -0.003094      0.000691
     -4.59966      5.08085      1.23514        -0.006999     -0.002824      0.000154
     -1.04324      3.02755      5.90977        -0.004167     -0.001921      0.001408
     -8.15607      7.13415     10.58439        -0.008090     -0.007584     -0.002363
     -8.15607      7.13415      3.57245        -0.003474     -0.001063     -0.000178
     -1.04324      7.13415      3.57245        -0.003680     -0.001374      0.002678
     -4.59966      9.18745      5.90977        -0.004674     -0.000298     -0.001992
     -8.15607     11.24074      8.24708        -0.011123     -0.001340     -0.003623
     -8.15607     11.24074      1.23514        -0.002965     -0.001244      0.001228
     -4.59966      9.18745     -1.10218        -0.000644      0.021947     -0.117010
     -6.06959      9.29223      1.10218         0.001650     -0.000622     -0.000023
     -2.51317     11.34553      3.43949         0.009762      0.004740      0.008458
     -6.06959      5.18564     10.45143         0.010611      0.026238     -0.117661
     -9.62601     11.34553      3.43949         0.004933      0.002296      0.002374
     -2.51317      3.13234      8.11412         0.005051      0.002542      0.000150
     -2.51317      3.13234      1.10218         0.000548      0.004225     -0.000805
     -6.06959      5.18564      3.43949         0.006246      0.001140     -0.001334
     -9.62601      7.23894      5.77680         0.004106      0.001565      0.001934
     -2.51317      7.23894      5.77680         0.005289      0.002056      0.002797
     -2.51317      7.23894     -1.23514         0.003796     -0.003586     -0.002152
     -6.06959      9.29223      8.11412         0.002678     -0.000033      0.002306
      3.54945      2.04928      9.33094         0.343895      0.197531      1.130970
     -7.11283      4.10660      4.67463        -0.012206     -0.007835     -0.014750
     -3.55642      6.15989      7.01194         0.000472      0.001722     -0.002687
     -3.55642      2.05330      2.33731         0.009338     -0.000929      0.002771
     -0.00000      4.10660      4.67463        -0.003872     -0.004226     -0.013461
     -7.11283      8.21319      9.34926         0.001726      0.008317      0.002166
     -3.55642      6.15989      0.00000         0.001309      0.008069      0.001602
     -7.11283      8.21319      2.33731         0.000133      0.001117     -0.003178
    -10.66925     10.26649      4.67463        -0.003824     -0.003596     -0.012723
     -7.11283     12.31979      7.01194         0.009030     -0.000999      0.002147
     -3.55642     10.26649      4.67463        -0.012171     -0.007591     -0.014408
     -3.55642     10.26649      1.16866         0.006354      0.004301     -0.064057
     -7.11283      4.10660      8.18060         0.006826      0.002755     -0.065327
     -7.11283      4.10660      1.16866         0.008782      0.004037      0.009764
     -3.55642      2.05330      5.84328         0.000028     -0.002401     -0.005666
      0.00000      4.10660      8.18060        -0.019057      0.017431      0.005455
    -10.66925      6.15989      3.50597        -0.001681     -0.022512      0.002645
     -3.55642      6.15989      3.50597        -0.000898     -0.000734     -0.004111
     -7.11283      8.21319      5.84329        -0.001118      0.000744     -0.003264
     -0.00000      8.21319      5.84329        -0.001186     -0.021103      0.003252
    -10.66925     10.26649      1.16866        -0.019066      0.017224      0.005759
     -3.55642     10.26649      8.18060         0.009134      0.002488      0.008882
 -----------------------------------------------------------------------------------
    total drift:                               -0.000235     -0.000306     -0.000518
```

## Frequencies at the wave vectors that the supercell holds, in THz

(0.364, 0.182, 0.091): 1.05 1.43 1.82 2.28 2.74 3.07 3.42 4.05 4.36 6.37 6.98 7.28 7.63 7.76 8.25 8.64 9.21 9.69 16.80 17.06 17.24 17.40 17.72 18.40

(0.182, 0.091, −0.455): 1.13 1.48 1.85 2.22 2.72 3.09 3.50 4.37 4.40 6.43 7.02 7.34 7.51 7.61 8.22 8.69 9.13 9.51 16.76 16.97 17.29 17.40 17.75 18.26

(−0.091, 0.455, −0.273): 1.18 1.56 1.92 2.07 2.79 3.00 3.53 4.30 4.61 6.35 7.11 7.31 7.53 7.88 8.12 8.66 8.97 9.51 16.69 17.03 17.29 17.42 17.76 18.00

(−0.273, 0.364, 0.182): 1.42 1.57 2.00 2.25 2.52 3.07 3.82 4.32 4.70 6.13 6.63 7.12 7.58 7.59 7.86 8.94 9.34 9.76 16.66 16.79 17.13 17.51 17.87 17.88

(−0.455, 0.273, −0.364): 1.67 1.97 2.47 2.51 2.71 2.81 3.38 4.02 4.94 6.12 6.48 6.82 7.41 7.52 7.71 9.03 9.36 10.22 16.68 16.78 16.95 17.49 17.64 17.92

Further known sources of error: the phonons' missing dipole–dipole term.
